# Optical properties: Ta5Sb4As5Se8N18, polymorph S12

The nominal charges in Ta5Sb4As5Se8N18 are Ta +5, Sb +5, As +5, Se -2 and N -3.

Optical properties of Ta5Sb4As5Se8N18 in polymorph S12
Structure: S12 (P1), 40 atoms
Method: independent electrons in r²SCAN+rVV10, with an assumed damping of 0.1 eV
Left out: excitons, local fields (not in the ±; a field response has them), transitions that need a phonon, spin–orbit coupling in the spectrum, bands over 22 eV up, off-diagonal parts between bands
Not reliable: VASP's plasma energy along an axis with only two k-points, where symmetry can cancel the velocity, and so the anisotropy and the infrared along it
Not in the ±: the smearing and the few k-points, which can lower or raise VASP's plasma energy, in other structures often by over 10%
Not converged with the k-mesh: the plasma energy, and so the infrared


VASP, squared plasma energy along x, y, z (eV²; no gap; filling smeared by 0.2 eV; no spin)
5×2×2: 1.940, 0.030, 0.000
6×2×2: 10.484, 0.046, 0.000
7×2×2: 3.495, 0.035, 0.000
mean: 5.306, 0.037, -0.000
no free electrons' plasma edge (ε₁ is already positive at 0.1 eV) along: y, z

First and highest prominent peaks of the mean ε₂ between bands from 0.3 to 10 eV
4.04 eV: 9.01

Colour of reflected daylight (CIELAB)
L* 62, a* -1, b* -2

Values (of the mean spectrum of three close k-meshes; ± is their scatter, and at least the last digit; the count along a₂ and a₃ wasn't varied)
Plasma energy of the free electrons, as a root mean square (eV): 1.33 ± 0.55
Greatest principal plasma energy (eV): 2.30 ± 0.96
Plasma edge along x, where ε₁ first rises through zero (eV): 0.72 ± 0.25
Reflectance at 193 nm (%): 31.5 ± 0.3
Reflectance at 450 nm (%): 30.9 ± 0.3
Reflectance at 589 nm (%): 29.1 ± 0.5
Reflectance at 1550 nm (%): 21.5 ± 10.4



Wall time and hardware
Rough PBE steps, only to start the orbitals (for the spectrum), in VASP at 600 eV, 40 atoms of S12 (P1), 32 k-points, 208 bands: 1251 s on 16 CPU cores (AMD EPYC)
r²SCAN+rVV10, self-consistent (for the spectrum), in VASP at 600 eV, 40 atoms of S12 (P1), 32 k-points, 208 bands: 1756 s on 16 CPU cores (AMD EPYC)
r²SCAN+rVV10, dielectric function at the held density (for the spectrum), in VASP at 600 eV, 40 atoms of S12 (P1), 12 k-points, 432 bands: 944 s on 16 CPU cores (AMD EPYC)
r²SCAN+rVV10, dielectric function at the held density (for the spectrum; 2 runs of its k-mesh series together), in VASP at 600 eV, 40 atoms of S12 (P1), 16 k-points, 432 bands: 2230 s on 16 CPU cores (AMD EPYC)

Further known sources of error: the limited number of empty bands.
